# Excerpts of the magnetic runs: TaTi4NbVPS16Cl4 (part 3 of 4)

These runs are our DFT code's, and start from VASP's structure. Unless another functional is named they are based on r²SCAN, with a Hubbard U where the polymorph has one.

The nominal charges in TaTi4NbVPS16Cl4 are Ta +5, Ti +4, Nb +5, V +5, P +5, S -2 and Cl -1.

Starting structure, polymorph S84, from a relaxation in r²SCAN+rVV10 that didn't meet its tolerances
atoms  volume (Å³ an atom)
56     19.905

Our DFT code, linear response in r²SCAN+U, polymorph S84, in a first state, with U in = Nb 4.0 eV, Ti 4.0 eV, V 4.0 eV, cell repeated 1×1×1
Crystal: 56 atoms, lattice volume = 1114.681 Å³
Ti (atom 42 and its equivalents): n₀ = 2.6245, χ₀ = -0.4480 eV⁻¹, χ = -0.1592 eV⁻¹, U = 4.051 eV
Ti (atom 43 and its equivalents): n₀ = 2.6098, χ₀ = -0.7111 eV⁻¹, χ = -0.1702 eV⁻¹, U = 4.468 eV
Ti (atom 44 and its equivalents): n₀ = 2.4761, χ₀ = -0.4141 eV⁻¹, χ = -0.1538 eV⁻¹, U = 4.080 eV
Ti (atom 45 and its equivalents): n₀ = 2.4597, χ₀ = -0.3757 eV⁻¹, χ = -0.1500 eV⁻¹, U = 3.999 eV
Ti (atom 46 and its equivalents): n₀ = 2.5264, χ₀ = -0.6817 eV⁻¹, χ = -0.1672 eV⁻¹, U = 4.513 eV
Ti (atom 47 and its equivalents): n₀ = 2.5513, χ₀ = -0.7124 eV⁻¹, χ = -0.1696 eV⁻¹, U = 4.494 eV
Ti (atom 48 and its equivalents): n₀ = 2.4173, χ₀ = -0.5646 eV⁻¹, χ = -0.1597 eV⁻¹, U = 4.463 eV
Ti (atom 49 and its equivalents): n₀ = 2.4245, χ₀ = -0.5203 eV⁻¹, χ = -0.1573 eV⁻¹, U = 4.402 eV
V (atom 50 and its equivalents): n₀ = 3.6318, χ₀ = -0.1931 eV⁻¹, χ = -0.1027 eV⁻¹, U = 4.531 eV
V (atom 51 and its equivalents): n₀ = 3.6678, χ₀ = -0.2055 eV⁻¹, χ = -0.1055 eV⁻¹, U = 4.589 eV
Nb (atom 52 and its equivalents): n₀ = 3.8668, χ₀ = -0.5509 eV⁻¹, χ = -0.2198 eV⁻¹, U = 2.734 eV
Nb (atom 53 and its equivalents): n₀ = 3.8171, χ₀ = -0.5626 eV⁻¹, χ = -0.2192 eV⁻¹, U = 2.784 eV

Our DFT code, linear response in r²SCAN+U, polymorph S84, in the lowest state of the search below, with U in = Nb 2.76 eV, Ti 4.31 eV, V 4.56 eV, cell repeated 1×1×1
Crystal: 56 atoms, lattice volume = 1114.681 Å³
Ti (atom 42 and its equivalents): n₀ = 2.6112, χ₀ = -0.4385 eV⁻¹, χ = -0.1584 eV⁻¹, U = 4.034 eV
Ti (atom 43 and its equivalents): n₀ = 2.5455, χ₀ = -0.7023 eV⁻¹, χ = -0.1675 eV⁻¹, U = 4.546 eV
Ti (atom 44 and its equivalents): n₀ = 2.4597, χ₀ = -0.4026 eV⁻¹, χ = -0.1523 eV⁻¹, U = 4.079 eV
Ti (atom 45 and its equivalents): n₀ = 2.4413, χ₀ = -0.3515 eV⁻¹, χ = -0.1478 eV⁻¹, U = 3.916 eV
Ti (atom 46 and its equivalents): n₀ = 2.6167, χ₀ = -0.4421 eV⁻¹, χ = -0.1591 eV⁻¹, U = 4.023 eV
Ti (atom 47 and its equivalents): n₀ = 2.6403, χ₀ = -0.4764 eV⁻¹, χ = -0.1616 eV⁻¹, U = 4.086 eV
Ti (atom 48 and its equivalents): n₀ = 2.4242, χ₀ = -0.3579 eV⁻¹, χ = -0.1469 eV⁻¹, U = 4.016 eV
Ti (atom 49 and its equivalents): n₀ = 2.4486, χ₀ = -0.3846 eV⁻¹, χ = -0.1492 eV⁻¹, U = 4.101 eV
V (atom 50 and its equivalents): n₀ = 3.6146, χ₀ = -0.1602 eV⁻¹, χ = -0.0947 eV⁻¹, U = 4.310 eV
V (atom 51 and its equivalents): n₀ = 3.6470, χ₀ = -0.2084 eV⁻¹, χ = -0.1055 eV⁻¹, U = 4.665 eV
Nb (atom 52 and its equivalents): n₀ = 3.7367, χ₀ = -0.7044 eV⁻¹, χ = -0.2324 eV⁻¹, U = 2.883 eV
Nb (atom 53 and its equivalents): n₀ = 3.7302, χ₀ = -0.7338 eV⁻¹, χ = -0.2345 eV⁻¹, U = 2.901 eV



Occupation-matrix control in r²SCAN+U, polymorph S84, Ti with 1 electrons on five of the cell's eight Ti ions, over which the whole cell's energy is shared, while the others start as they last ended: 5 of 5 starts converged (the shell has 5 high-spin fillings), and the lowest 5 are listed
start            above lowest (eV an ion)  gap (eV)  moments (μB)
↑ xy, ↓ none     0.0000                    0.00      Ti |m| 0.08 to 0.91 V +2.45,+2.40 Nb +0.38,+0.09
↑ z2, ↓ none     0.0321                    0.52      S |m| 0.01 to 0.12 Ti |m| 0.37 to 0.91 V +2.44,+2.40 Nb +0.70,+0.09
↑ yz, ↓ none     0.0677                    0.00      Ti |m| 0.30 to 0.88 V +2.45,+2.41 Nb +0.39,+0.63
↑ xz, ↓ none     0.0796                    0.00      S |m| 0.02 to 0.13 Ti |m| 0.32 to 0.87 V +2.44,+2.41 Nb +0.69,+0.64
↑ x2-y2, ↓ none  0.0810                    0.00      S |m| 0.00 to 0.13 Ti |m| 0.32 to 0.88 V +2.44,+2.41 Nb +0.69,+0.64

Occupation-matrix control in r²SCAN+U, polymorph S84, Ti with 0 electrons on three of the cell's eight Ti ions, over which the whole cell's energy is shared, while the others start as they last ended: 1 of 1 starts converged (the shell has 1 high-spin filling), and the lowest 1 are listed. Heights are counted from the state that the search began with, which lies below them all
start           above lowest (eV an ion)  gap (eV)  moments (μB)
↑ none, ↓ none  0.0089                    0.00      S |m| 0.00 to 0.12 Ti |m| 0.22 to 0.90 V +2.44,+2.41 Nb +0.70,+0.09

Occupation-matrix control in r²SCAN+U, polymorph S84, V with 0 electrons: 1 of 1 starts converged (the shell has 1 high-spin filling), and the lowest 1 are listed. Heights are counted from the state that the search began with, which lies below them all
start           above lowest (eV an ion)  gap (eV)  moments (μB)
↑ none, ↓ none  0.0949                    0.36      S |m| 0.01 to 0.13 Ti |m| 0.37 to 0.91 V +2.44,+1.97 Nb +0.70,+0.08

Occupation-matrix control in r²SCAN+U, polymorph S84, Nb with 1 electrons on one of the cell's two Nb ions, over which the whole cell's energy is shared, while the others start as they last ended: 5 of 5 starts converged (the shell has 5 high-spin fillings), and the lowest 5 are listed
start            above lowest (eV an ion)  gap (eV)  moments (μB)
↑ z2, ↓ none     0.0000                    0.00      Ti |m| 0.08 to 0.91 V +2.45,+2.40 Nb +0.38,+0.09
↑ x2-y2, ↓ none  0.0000                    0.00      Ti |m| 0.08 to 0.91 V +2.45,+2.40 Nb +0.38,+0.09
↑ xy, ↓ none     0.2485                    0.00      S |m| 0.01 to 0.12 Ti |m| 0.38 to 0.91 V +2.44,+2.40 Nb +0.70,+0.09
↑ xz, ↓ none     0.3017                    0.00      S |m| 0.01 to 0.10 Ti |m| 0.40 to 0.91 V +2.44,+2.40 Nb +0.60,+0.09
↑ yz, ↓ none     0.3039                    0.00      S |m| 0.01 to 0.10 Ti |m| 0.41 to 0.91 V +2.44,+2.40 Nb +0.59,+0.09

Occupation-matrix control in r²SCAN+U, polymorph S84, Nb with 0 electrons on one of the cell's two Nb ions, over which the whole cell's energy is shared, while the others start as they last ended: 1 of 1 starts converged (the shell has 1 high-spin filling), and the lowest 1 are listed
start           above lowest (eV an ion)  gap (eV)  moments (μB)
↑ none, ↓ none  0.0000                    0.00      S |m| 0.01 to 0.12 Ti |m| 0.39 to 0.91 V +2.44,+2.40 Nb +0.70,+0.09

U-ramping in r²SCAN+U, polymorph S84
share of U  E (eV)        gap (eV)
0           -94122.76112  0.0
0.1         -94118.3763   0.0
0.2         -94114.0491   0.0
0.4         -94105.57128  0.0
0.6         -94097.99992  0.0
0.8         -94090.87629  0.717
1           -94083.94479  0.533

The routes to the ground state at that U, polymorph S84. Each is named for its start, which the run is free to leave. The fillings tried have the nominal charge's count of electrons, or one within an electron of it. Where none of them beat the state that the search began with, an element's lowest filling is that state's
route                          E (eV)        gap (eV)  moments (μB)
lowest of all                  -94083.94834  0.018     P -0.01,-0.12 Ti +0.91,+0.09,+0.82,+0.82,+0.90,+0.86,+0.79,+0.86 V +2.45,+2.40 Nb +0.06,+0.09
each element's lowest filling  -94083.68874  0.0       Ti +0.91,+0.74,+0.80,+0.82,+0.44,+0.86,+0.79,+0.87 V +2.44,+2.40 Nb +0.38,+0.09
Our code's search              -94083.94834  0.018     P -0.01,-0.12 Ti +0.91,+0.09,+0.82,+0.82,+0.90,+0.86,+0.79,+0.86 V +2.45,+2.40 Nb +0.06,+0.09
U-ramping                      -94083.94479  0.533     S |m| 0.00 to 0.12 Ti +0.91,+0.87,+0.48,+0.71,-0.90,+0.86,+0.54,+0.64 V +2.44,+2.40 Nb -0.02,+0.08

Unlike fillings after relaxation of the cell and atoms in r²SCAN+U+D4, polymorph S84. The spin orders are calculated on filling 2
state                      atoms  volume (Å³ an atom)  space group  E (eV)        gap (eV)  moments (μB)
filling 1 (stopped short)  56     19.905               P1           -94090.23301  0.011     P -0.00,-0.11 Ti +0.90,+0.11,+0.82,+0.81,+0.90,+0.86,+0.79,+0.87 V +2.45,+2.40 Nb +0.05,+0.09
filling 2                  56     21.099               P1           -94092.41361  0.0       Ti +1.02,+0.13,+0.87,+0.87,+0.49,+0.97,+0.87,+0.88 V +2.55,+2.52 Nb +0.44,+0.03
filling 3                  56     21.203               P1           -94092.87753  0.668     P +0.01,-0.19 Ti +1.02,+0.14,+0.86,+0.87,+1.02,+0.98,+0.87,+0.87 V +2.55,+2.50 Nb +0.05,+0.03

The same in HSE06+D4, polymorph S84
state      E (eV)        gap (eV)  moments (μB)
filling 3  -93897.60169  0.486     P +0.01,-0.16 Ti +0.83,+0.03,+0.80,+0.81,+0.81,+0.79,+0.82,+0.83 V +2.48,+2.35 Nb +0.06,+0.09
filling 2  -93897.85187  0.185     Ti +0.82,+0.03,+0.81,+0.81,+0.17,+0.79,+0.82,+0.83 V +2.49,+2.34 Nb +0.25,+0.08

The primitive cell to which the supercells and wavevectors below refer, and its spins, polymorph S84
a =   7.1045   0.0176   0.0036  (Å; length 7.105)
b =   0.0106   8.9295   0.1872  (Å; length 8.931)
c =  -0.1134  -0.0306  18.6237  (Å; length 18.624)
element  fractional position   moment (μB)
Ti       0.5090 0.5807 0.3167  +1.02
Ti       0.2484 0.8800 0.4420  +0.87
Ti       0.7741 0.8723 0.4418  +0.87
Ti       0.4921 0.0752 0.8091  +0.49
Ti       0.2467 0.4036 0.6839  +0.97
Ti       0.2371 0.3634 0.9435  +0.87
Ti       0.7610 0.3609 0.9430  +0.88
V        0.0114 0.6213 0.0549  +2.55
V        0.9911 0.1271 0.5527  +2.52
Nb       0.9943 0.0855 0.8139  +0.44
smaller moments, which no order below turns over: Ti +0.13


The order that is called the lowest from here on, polymorph S84
uuuuuuuuuu in 100/010/001

Orders of polymorph S84 that are left out of that ranking and of the fit
supercell    spins                 above parallel (meV a primitive cell)  why
100/010/001  uuuuuuuddd            63.780                                 A shell's filling changed, in it or in its cell's parallel start.
110/020/001  uuuuuuuuuuddddduddud  102.585                                A shell's filling changed, in it or in its cell's parallel start.
100/010/001  uddduuudud            52.222                                 A shell's filling changed, in it or in its cell's parallel start.


Our DFT code, HSE06, polymorph S84, the lowest order, run in supercell 100/010/001
Crystal: 56 atoms, lattice volume = 1181.519 Å³
Magnetization: 12.0000 μB (222.0000 up, 210.0000 down)
Absolute magnetization: 14.3228 μB (∫|ρ↑−ρ↓|, with the PAW one-centre terms)
E sigma→0 (E₀):  -93883.348014 eV

Our DFT code, HSE06, polymorph S84, a rival (uddddddddd in 100/010/001), run in supercell 100/010/001
Crystal: 56 atoms, lattice volume = 1181.519 Å³
Magnetization: -10.0000 μB (211.0000 up, 221.0000 down)
Absolute magnetization: 14.2417 μB (∫|ρ↑−ρ↓|, with the PAW one-centre terms)
E sigma→0 (E₀):  -93883.346930 eV


No Monte Carlo for polymorph S84, as the fit doesn't determine the couplings: it misses an order that is left out by over two fifths of the rms energy
range of the orders' energies, a spin, over k_B (K): 135

The lowest order after its own relaxation in r²SCAN+U+D4, polymorph S84
state         atoms  volume (Å³ an atom)  space group  E (eV)        gap (eV)  moments (μB)
lowest order  56     21.099               P1           -94092.41361  0.0       Ti +1.02,+0.13,+0.87,+0.87,+0.49,+0.97,+0.87,+0.88 V +2.55,+2.52 Nb +0.44,+0.03



Our DFT code, the lowest of the runs with spin–orbit coupling, polymorph S84. Fully relativistic potentials give this energy a zero of its own.
  R²SCAN+U gives a shell that isn't half full too little orbital moment, in an f shell by several times, so its orbital and total
  moments here are unreliable
Magnetization: |M| = 11.9966 μB,  M = (-0.0020, +11.9966, -0.0024) μB
E sigma→0 (E₀):  -94007.332331 eV
--- Hubbard shell moments (per corrected site; Tr N in electrons; μ in μ_B) ---
  shell 0 (Ti): Tr N=2.5187  μ_S=(-0.0000, +1.2354, -0.0000)  μ_L=(+0.0005, -0.0090, +0.0006)  μ=(+0.0005, +1.2264, +0.0006)
  shell 1 (Ti): Tr N=2.4999  μ_S=(-0.0001, +0.1614, +0.0001)  μ_L=(+0.0003, -0.0027, +0.0000)  μ=(+0.0002, +0.1587, +0.0002)
  shell 2 (Ti): Tr N=2.3516  μ_S=(+0.0003, +1.0783, -0.0004)  μ_L=(-0.0000, -0.0181, -0.0019)  μ=(+0.0002, +1.0602, -0.0023)
  shell 3 (Ti): Tr N=2.3490  μ_S=(+0.0001, +1.0722, -0.0001)  μ_L=(+0.0018, -0.0160, +0.0020)  μ=(+0.0019, +1.0562, +0.0019)
  shell 4 (Ti): Tr N=2.5703  μ_S=(-0.0001, +1.1576, +0.0001)  μ_L=(+0.0000, -0.0093, -0.0000)  μ=(-0.0001, +1.1483, +0.0001)
  (the other shells' lines are left out)


The lowest order's own cell after that relaxation, and its moments over 0.3 μB, polymorph S84. Some moments turned over or were lost in that relaxation, so this is no longer the lowest order
a =   6.8433   0.0092   0.0292  (Å; length 6.843)
b =   0.0008   8.8217   0.1347  (Å; length 8.823)
c =  -0.0417  -0.1305  18.1895  (Å; length 18.190)
element  fractional position   moment (μB)
Ti       0.2407 0.8842 0.4447  +0.82
Ti       0.7797 0.8746 0.4459  +0.78
Ti       0.2223 0.3692 0.9457  +0.75
Ti       0.7631 0.3640 0.9427  +0.85
V        0.0174 0.6202 0.0545  +2.38
V        0.9912 0.1172 0.5534  +2.32

Our DFT code, HSE06+D4, polymorph S84: the lowest order once more, with slower mixing, since none of the final hybrid runs ended in it. It is on the structure that r²SCAN+U+D4 relaxed, at 500 eV and on a 2×2×1 k-mesh
Crystal: 56 atoms, lattice volume = 1181.519 Å³
Magnetization: 12.0000 μB (222.0000 up, 210.0000 down)
Absolute magnetization: 14.3226 μB (∫|ρ↑−ρ↓|, with the PAW one-centre terms)
E sigma→0 (E₀):  -93897.851882 eV
gap on that mesh (eV): 0.186
element  moment in r²SCAN+U (μB)  in HSE06 (μB)
Ti       +1.02                    +0.82
Ti       +0.87                    +0.81
Ti       +0.87                    +0.81
Ti       +0.49                    +0.17
Ti       +0.97                    +0.79
Ti       +0.87                    +0.82
Ti       +0.88                    +0.83
V        +2.55                    +2.49
V        +2.52                    +2.34
Nb       +0.44                    +0.25

Starting structure, polymorph S88, from a relaxation in r²SCAN+rVV10 that didn't meet its tolerances
atoms  volume (Å³ an atom)
28     19.868

Our DFT code, linear response in r²SCAN+U, polymorph S88, in a first state, with U in = Nb 4.0 eV, Ti 4.0 eV, V 4.0 eV, cell repeated 1×1×1
Crystal: 28 atoms, lattice volume = 556.300 Å³
Ti (atom 21 and its equivalents): n₀ = 2.6277, χ₀ = -0.4234 eV⁻¹, χ = -0.1584 eV⁻¹, U = 3.952 eV
Ti (atom 22 and its equivalents): n₀ = 2.5271, χ₀ = -0.6681 eV⁻¹, χ = -0.1666 eV⁻¹, U = 4.505 eV
Ti (atom 23 and its equivalents): n₀ = 2.4598, χ₀ = -0.3849 eV⁻¹, χ = -0.1501 eV⁻¹, U = 4.050 eV
Ti (atom 24 and its equivalents): n₀ = 2.4215, χ₀ = -0.7022 eV⁻¹, χ = -0.1673 eV⁻¹, U = 4.545 eV
V (atom 25 and its equivalents): n₀ = 3.6415, χ₀ = -0.1760 eV⁻¹, χ = -0.0989 eV⁻¹, U = 4.412 eV
Nb (atom 26 and its equivalents): n₀ = 3.8325, χ₀ = -0.7716 eV⁻¹, χ = -0.2367 eV⁻¹, U = 2.928 eV

Our DFT code, linear response in r²SCAN+U, polymorph S88, in the lowest state of the search below, with U in = Nb 2.93 eV, Ti 4.26 eV, V 4.41 eV, cell repeated 1×1×1
Crystal: 28 atoms, lattice volume = 556.300 Å³
Ti (atom 21 and its equivalents): n₀ = 2.5110, χ₀ = -0.6689 eV⁻¹, χ = -0.1659 eV⁻¹, U = 4.533 eV
Ti (atom 22 and its equivalents): n₀ = 2.5199, χ₀ = -0.6723 eV⁻¹, χ = -0.1659 eV⁻¹, U = 4.540 eV
Ti (atom 23 and its equivalents): n₀ = 2.4458, χ₀ = -0.3576 eV⁻¹, χ = -0.1491 eV⁻¹, U = 3.905 eV
Ti (atom 24 and its equivalents): n₀ = 2.5048, χ₀ = -0.3489 eV⁻¹, χ = -0.1495 eV⁻¹, U = 3.814 eV
V (atom 25 and its equivalents): n₀ = 3.6303, χ₀ = -0.1575 eV⁻¹, χ = -0.0941 eV⁻¹, U = 4.267 eV
Nb (atom 26 and its equivalents): n₀ = 3.8561, χ₀ = -0.6082 eV⁻¹, χ = -0.2242 eV⁻¹, U = 2.815 eV



Occupation-matrix control in r²SCAN+U, polymorph S88, Ti with 1 electrons on two of the cell's four Ti ions, over which the whole cell's energy is shared, while the others start as they last ended: 5 of 5 starts converged (the shell has 5 high-spin fillings), and the lowest 5 are listed
start            above lowest (eV an ion)  gap (eV)  moments (μB)
↑ z2, ↓ none     0.0000                    0.00      Ti |m| 0.25 to 0.91 V +2.42 Nb -0.27
↑ xz, ↓ none     0.0297                    0.00      Ti |m| 0.13 to 0.89 V +2.43 Nb +0.02
↑ x2-y2, ↓ none  0.0297                    0.00      Ti |m| 0.13 to 0.89 V +2.43 Nb +0.02
↑ yz, ↓ none     0.0300                    0.00      Ti |m| 0.14 to 0.88 V +2.43 Nb +0.02
↑ xy, ↓ none     0.1129                    0.00      Ti |m| 0.21 to 0.91 V +2.42 Nb +0.01

Occupation-matrix control in r²SCAN+U, polymorph S88, Ti with 0 electrons on two of the cell's four Ti ions, over which the whole cell's energy is shared, while the others start as they last ended: 1 of 1 starts converged (the shell has 1 high-spin filling), and the lowest 1 are listed
start           above lowest (eV an ion)  gap (eV)  moments (μB)
↑ none, ↓ none  0.0000                    0.00      Ti |m| 0.15 to 0.90 V +2.42 Nb +0.01

Occupation-matrix control in r²SCAN+U, polymorph S88, V with 0 electrons: 1 of 1 starts converged (the shell has 1 high-spin filling), and the lowest 1 are listed
start           above lowest (eV an ion)  gap (eV)  moments (μB)
↑ none, ↓ none  0.0000                    0.00      Ti |m| 0.21 to 0.91 V +2.42 Nb +0.01

Occupation-matrix control in r²SCAN+U, polymorph S88, Nb with 0 electrons: 1 of 1 starts converged (the shell has 1 high-spin filling), and the lowest 1 are listed
start           above lowest (eV an ion)  gap (eV)  moments (μB)
↑ none, ↓ none  0.0000                    0.00      Ti |m| 0.19 to 0.90 V +2.42 Nb +0.01

U-ramping in r²SCAN+U, polymorph S88
share of U  E (eV)        gap (eV)
0           -47061.27152  0.0
0.1         -47059.13647  0.0
0.2         -47057.03324  0.0
0.4         -47052.92364  0.0
0.6         -47048.94869  0.0
0.8         -47045.31431  0.509
1           -47041.80359  0.716

The routes to the ground state at that U, polymorph S88. Each is named for its start, which the run is free to leave. The fillings tried have the nominal charge's count of electrons, or one within an electron of it. Where none of them beat the state that the search began with, an element's lowest filling is that state's
route                          E (eV)        gap (eV)  moments (μB)
lowest of all                  -47042.0179   0.28      Ti +0.13,+0.17,+0.80,+0.85 V +2.43 Nb -0.61
each element's lowest filling  -47041.68257  0.0       Ti +0.91,+0.23,+0.78,+0.24 V +2.42 Nb +0.01
Our code's search              -47042.0179   0.28      Ti +0.13,+0.17,+0.80,+0.85 V +2.43 Nb -0.61
U-ramping                      -47041.80359  0.716     Ti +0.91,+0.24,+0.78,+0.29 V +2.42 Nb +0.63

Unlike fillings after relaxation of the cell and atoms in r²SCAN+U+D4, polymorph S88. The spin orders are calculated on filling 2
state                      atoms  volume (Å³ an atom)  space group  E (eV)       gap (eV)  moments (μB)
filling 1 (stopped short)  28     19.868               P1           -47045.2303  0.279     Ti +0.17,+0.17,+0.80,+0.86 V +2.43 Nb +0.63
filling 2                  28     21.134               P1           -47046.2275  0.714     S |m| 0.01 to 0.10 Ti +0.39,+0.39,+0.88,+0.88 V +2.52 Nb +0.73

The primitive cell to which the supercells and wavevectors below refer, and its spins, polymorph S88
a =   7.0848  -0.0327  -0.0495  (Å; length 7.085)
b =  -3.5276   8.9006   0.2287  (Å; length 9.577)
c =  -0.2235  -4.5249   9.2988  (Å; length 10.344)
element  fractional position   moment (μB)
Ti       0.1122 0.8934 0.6189  +0.39
Ti       0.6150 0.8971 0.6205  +0.40
Ti       0.0025 0.6785 0.1042  +0.88
Ti       0.5909 0.3242 0.8838  +0.88
V        0.0829 0.3198 0.8907  +2.52
Nb       0.4515 0.0889 0.3746  +0.73

Collinear spin orders in r²SCAN+U, polymorph S88: the lowest 14 of 55, each against parallel spins in its own supercell (rows of the matrix on the primitive cell)
supercell    spins                         above parallel (meV a primitive cell)  gap (eV)
101/010/002  udduuuduuddd                  -13.931                                1.06
101/010/002  udududdududu                  -13.137                                1.03
101/010/002  ududddduduuu                  -9.883                                 1.04
101/010/002  ududuudududd                  -8.246                                 1.03
101/010/002  duudududdudu (sizes changed)  -7.765                                 1.06
101/010/002  uuduuddduddu                  -6.627                                 1.02
101/010/002  uuudduddduud                  -5.935                                 1.03
101/010/002  udddudduuudu                  -5.632                                 1.03
101/010/002  uuuududdddud                  -5.303                                 1.05
101/010/002  uddduuduuudd                  -4.945                                 1.03
101/010/002  uddduuduuudd                  -4.917                                 1.03
101/010/002  uududddduduu                  -4.175                                 1.02
101/010/002  uuuudddddduu                  -2.116                                 1.02
101/010/002  uuuuuudddddd                  3.208                                  1.05
sizes changed or none kept: the order's moments changed size by over a third, or vanished. It is ranked, but left out of any Heisenberg fit

The order that is called the lowest from here on, polymorph S88
udduuuduuddd in 101/010/002

Orders of polymorph S88 that are left out of that ranking and of the fit
supercell    spins         above parallel (meV a primitive cell)  why
101/010/002  uudududdudud  -11.559                                A shell's filling changed, in it or in its cell's parallel start.
101/010/002  udddduduuuud  7.515                                  A shell's filling changed, in it or in its cell's parallel start.
101/010/002  uuuudddddduu  -2.093                                 A shell's filling changed, in it or in its cell's parallel start.

Heisenberg fit, E = −Σ J s·s′ over pairs of unit spins within 7.0 Å, polymorph S88: 42 orders, rms energy 12.576 meV, rms miss of an order that is left out 4.682 meV
pair   distance (Å)  pairs a cell  J (meV)         error (meV)
Nb–Ti  3.91–3.91     1             1.112           0.723
Nb–Ti  4.02–4.02     2             0.354           0.441
Nb–Ti  4.79–4.79     1             0.423           0.656
Nb–Ti  6.25–6.25     1             not determined
Nb–Ti  6.41–6.50     3             not determined
Nb–Ti  6.74–6.79     2             not determined
Nb–V   5.99–6.03     2             not determined
Nb–V   6.58–6.58     1             not determined
Nb–V   6.98–6.98     1             not determined
Ti–Ti  3.41–3.41     1             4.712           0.719
Ti–Ti  3.54–3.55     2             -7.508          0.805
Ti–Ti  4.04–4.07     2             0.907           0.428
Ti–Ti  4.85–4.85     1             0.028           0.693
Ti–Ti  5.94–5.94     1             not determined
Ti–Ti  6.07–6.09     2             not determined
Ti–Ti  6.27–6.27     1             not determined
Ti–Ti  6.44–6.44     2             not determined
Ti–Ti  6.66–6.66     1             not determined
Ti–Ti  6.90–6.96     3             not determined
Ti–V   3.50–3.59     3             0.149           0.359
Ti–V   4.02–4.08     2             1.623           0.450
Ti–V   6.00–6.00     1             not determined
Ti–V   6.42–6.47     2             not determined
Ti–V   7.00–7.00     1             not determined

Our DFT code, HSE06, polymorph S88, the lowest order, run in supercell 101/010/002
Crystal: 56 atoms, lattice volume = 1183.483 Å³
Magnetization: 0.0000 μB (216.0000 up, 216.0000 down)
Absolute magnetization: 13.2013 μB (∫|ρ↑−ρ↓|, with the PAW one-centre terms)
E sigma→0 (E₀):  -93884.243819 eV

Our DFT code, HSE06, polymorph S88, a rival (udududdududu in 101/010/002), run in supercell 101/010/002
Crystal: 56 atoms, lattice volume = 1183.483 Å³
Magnetization: 0.0000 μB (216.0000 up, 216.0000 down)
Absolute magnetization: 13.2641 μB (∫|ρ↑−ρ↓|, with the PAW one-centre terms)
E sigma→0 (E₀):  -93884.221111 eV

That rival above the lowest order, polymorph S88. It is the closest among the orders that fit one supercell with the lowest, kept their moments before the hybrid and differ from it in the fitted pairs' alignments. The hybrid's difference is rounded to a hundredth of a meV
functional  meV a primitive cell
r²SCAN+U    0.794
HSE06       11.350
in the hybrid's run of the lowest order and of the rival, some moments turned over or changed size, so its difference can't be relied on to rank these two orders



The lowest order after its own relaxation in r²SCAN+U+D4, polymorph S88. A supercell has its own k-mesh, so this energy doesn't compare with the primitive cell's
state         atoms  volume (Å³ an atom)  space group  E (eV)        gap (eV)  moments (μB)
lowest order  56     21.104               P1           -94092.49378  1.05      Ti +0.30,-0.09,-0.87,+0.86,-0.30,+0.09,+0.87,-0.86 V +2.52,-2.52 Nb +0.72,-0.72
runs in which some moments turned over or changed size, to under a third, and which so ended in another state than they started in: this one


Our DFT code, the lowest of the runs with spin–orbit coupling, polymorph S88. Fully relativistic potentials give this energy a zero of its own.
  R²SCAN+U gives a shell that isn't half full too little orbital moment, in an f shell by several times, so its orbital and total
  moments here are unreliable
Magnetization: |M| = 0.0000 μB,  M = (+0.0000, -0.0000, -0.0000) μB
E sigma→0 (E₀):  -94006.797245 eV
--- Hubbard shell moments (per corrected site; Tr N in electrons; μ in μ_B) ---
  shell 0 (Ti): Tr N=2.5738  μ_S=(+1.0570, -0.3828, +0.1563)  μ_L=(-0.0145, +0.0030, -0.0023)  μ=(+1.0424, -0.3798, +0.1540)
  shell 1 (Ti): Tr N=2.4787  μ_S=(-0.5074, +0.1842, -0.0749)  μ_L=(+0.0075, -0.0047, +0.0002)  μ=(-0.4999, +0.1795, -0.0748)
  shell 2 (Ti): Tr N=2.3451  μ_S=(-0.9719, +0.3527, -0.1432)  μ_L=(+0.0149, -0.0068, -0.0025)  μ=(-0.9570, +0.3459, -0.1456)
  shell 3 (Ti): Tr N=2.3635  μ_S=(+0.9607, -0.3483, +0.1427)  μ_L=(-0.0137, +0.0045, +0.0008)  μ=(+0.9470, -0.3438, +0.1436)
  shell 4 (V): Tr N=3.5407  μ_S=(+2.7486, -0.9971, +0.4064)  μ_L=(-0.0279, +0.0106, -0.0048)  μ=(+2.7207, -0.9865, +0.4016)
  (the other shells' lines are left out)



Our DFT code, high-frequency dielectric tensor by linear response in HSE06, polymorph S88, and the hybrid's share of exact exchange
  7.854    0.004   -0.043
  0.004    5.134    0.494
 -0.043    0.494    5.944
3 / trace = 3 / 18.931 = 0.158
Our DFT code warned that the k-mesh looks too coarse for this response.

On the structure relaxed in r2SCAN+EpsX+D4, polymorph S88 (56 atoms, P1, 20.211 Å³ an atom). The gaps are between the points of a coarse k-mesh, and so are upper limits
method and order                E (eV)        gap (eV)  net moment (μB)  moments (μB)
r2SCAN+EpsX+D4, lowest order    -94108.8675   1.052     0.0              Ti +0.02,-0.00,-0.73,+0.81,-0.02,+0.00,+0.73,-0.81 V +2.39,-2.39 Nb +0.48,-0.48
r2SCAN+EpsX+D4, parallel spins  -94108.70901  0.716     12.0             Ti +0.03,+0.04,+0.76,+0.85,+0.03,+0.04,+0.76,+0.85 V +2.39,+2.39 Nb +0.54,+0.54
HSE06+D4, lowest order          -93900.00619  0.811     0.0              Ti +0.02,-0.00,-0.72,+0.80,-0.02,+0.00,+0.72,-0.80 V +2.38,-2.38 Nb +0.45,-0.45

The lowest order's own cell after that relaxation, and its moments over 0.3 μB, polymorph S88. Some moments had turned over or changed size by the relaxation before it, so this isn't the order that the runs started in
a =   3.4238  -8.8244  -0.1386  (Å; length 9.466)
b =  -3.2738  -4.2289  -9.3259  (Å; length 10.751)
c =   7.1269   4.5595  -9.2655  (Å; length 12.547)
element  fractional position   moment (μB)
Ti       0.3781 0.9532 0.9453  -0.73
Ti       0.9109 0.7588 0.3571  +0.81
V        0.6645 0.0150 0.0956  +2.39
Nb       0.8287 0.0857 0.5392  +0.48
Ti       0.8781 0.4532 0.4453  +0.73
Ti       0.4109 0.2588 0.8571  -0.81
V        0.1646 0.5150 0.5956  -2.39
Nb       0.3287 0.5857 0.0392  -0.48

Starting structure, polymorph S95, as r²SCAN+rVV10 relaxed it
atoms  volume (Å³ an atom)
56     19.884

Our DFT code, linear response in r²SCAN+U, polymorph S95, in a first state, with U in = Ti 4.0 eV, V 4.0 eV, cell repeated 1×1×1
Crystal: 56 atoms, lattice volume = 1113.507 Å³
Ti (atom 42 and its equivalents): n₀ = 2.5733, χ₀ = -0.7197 eV⁻¹, χ = -0.1704 eV⁻¹, U = 4.478 eV
Ti (atom 43 and its equivalents): n₀ = 2.6541, χ₀ = -0.4593 eV⁻¹, χ = -0.1607 eV⁻¹, U = 4.046 eV
Ti (atom 44 and its equivalents): n₀ = 2.4630, χ₀ = -0.3416 eV⁻¹, χ = -0.1469 eV⁻¹, U = 3.878 eV
Ti (atom 45 and its equivalents): n₀ = 2.4383, χ₀ = -0.3293 eV⁻¹, χ = -0.1449 eV⁻¹, U = 3.861 eV
Ti (atom 46 and its equivalents): n₀ = 2.5719, χ₀ = -0.7390 eV⁻¹, χ = -0.1712 eV⁻¹, U = 4.487 eV
Ti (atom 47 and its equivalents): n₀ = 2.6701, χ₀ = -0.4653 eV⁻¹, χ = -0.1609 eV⁻¹, U = 4.066 eV
Ti (atom 48 and its equivalents): n₀ = 2.4572, χ₀ = -0.4033 eV⁻¹, χ = -0.1506 eV⁻¹, U = 4.158 eV
Ti (atom 49 and its equivalents): n₀ = 2.4569, χ₀ = -0.4125 eV⁻¹, χ = -0.1514 eV⁻¹, U = 4.175 eV
V (atom 50 and its equivalents): n₀ = 3.6016, χ₀ = -0.1483 eV⁻¹, χ = -0.0914 eV⁻¹, U = 4.192 eV
V (atom 51 and its equivalents): n₀ = 3.6126, χ₀ = -0.1542 eV⁻¹, χ = -0.0933 eV⁻¹, U = 4.228 eV

Our DFT code, linear response in r²SCAN+U, polymorph S95, in the lowest state of the search below, with U in = Ti 4.14 eV, V 4.21 eV, cell repeated 1×1×1
Crystal: 56 atoms, lattice volume = 1113.507 Å³
Ti (atom 42 and its equivalents): n₀ = 2.5436, χ₀ = -0.6851 eV⁻¹, χ = -0.1669 eV⁻¹, U = 4.533 eV
Ti (atom 43 and its equivalents): n₀ = 2.6541, χ₀ = -0.4599 eV⁻¹, χ = -0.1606 eV⁻¹, U = 4.051 eV
Ti (atom 44 and its equivalents): n₀ = 2.4542, χ₀ = -0.3361 eV⁻¹, χ = -0.1461 eV⁻¹, U = 3.866 eV
Ti (atom 45 and its equivalents): n₀ = 2.4298, χ₀ = -0.3249 eV⁻¹, χ = -0.1444 eV⁻¹, U = 3.847 eV
Ti (atom 46 and its equivalents): n₀ = 2.6327, χ₀ = -0.4604 eV⁻¹, χ = -0.1596 eV⁻¹, U = 4.094 eV
Ti (atom 47 and its equivalents): n₀ = 2.6560, χ₀ = -0.4585 eV⁻¹, χ = -0.1605 eV⁻¹, U = 4.047 eV
Ti (atom 48 and its equivalents): n₀ = 2.4499, χ₀ = -0.4031 eV⁻¹, χ = -0.1504 eV⁻¹, U = 4.163 eV
Ti (atom 49 and its equivalents): n₀ = 2.4487, χ₀ = -0.4137 eV⁻¹, χ = -0.1514 eV⁻¹, U = 4.184 eV
V (atom 50 and its equivalents): n₀ = 3.5936, χ₀ = -0.1461 eV⁻¹, χ = -0.0907 eV⁻¹, U = 4.181 eV
V (atom 51 and its equivalents): n₀ = 3.6056, χ₀ = -0.1495 eV⁻¹, χ = -0.0919 eV⁻¹, U = 4.190 eV

